# Ordering by a cluster expansion and Monte Carlo: GdMnSbO5

DFT here is VASP in r²SCAN+rVV10.

## The cells

The lattice of GdMnSbO5 (F2), in its primitive cell (Å, degrees and fractional coordinates), with the shared sites' fillings Mn 0.5, Gd 0.5
P2_1/c; a 5.396, b 5.691, c 12.801, α 90.0, β 89.3, γ 90.0
Sb 0.002 0.176 0.403
Sb 0.498 0.676 0.097
Mn/Gd 0.997 0.811 0.912
Mn/Gd 0.503 0.311 0.588
Mn/Gd 0.476 0.772 0.745
Mn/Gd 0.976 0.728 0.245
Mn/Gd 0.524 0.228 0.255
Mn/Gd 0.024 0.272 0.755
Mn/Gd 0.497 0.689 0.412
Sb 0.998 0.824 0.597
Sb 0.502 0.324 0.903
Mn/Gd 0.003 0.189 0.088
O 0.364 0.608 0.240
O 0.136 0.108 0.260
O 0.636 0.392 0.760
O 0.864 0.892 0.740
O 0.316 0.327 0.433
O 0.862 0.152 0.549
O 0.638 0.652 0.951
O 0.184 0.827 0.067
O 0.721 0.979 0.353
O 0.189 0.560 0.637
O 0.311 0.060 0.863
O 0.779 0.479 0.147
O 0.221 0.521 0.853
O 0.689 0.940 0.137
O 0.811 0.440 0.363
O 0.279 0.021 0.647
O 0.138 0.848 0.451
O 0.684 0.673 0.567
O 0.362 0.348 0.049
O 0.816 0.173 0.933

The last line of VASP's OSZICAR on the fine mesh, in eV for the primitive cell
O1, 32 atoms: 1 F= -.52057177E+03 E0= -.52057177E+03  d E =-.112143E-49  mag=    48.0000
O2, 64 atoms: 1 F= -.10401424E+04 E0= -.10401424E+04  d E =-.223201E-17  mag=    96.0000
O3, 32 atoms: 1 F= -.51981517E+03 E0= -.51981517E+03  d E =-.146023E-34  mag=    48.0000
O4, 32 atoms: 1 F= -.51978041E+03 E0= -.51978041E+03  d E =-.394068E-38  mag=    48.0000
O5, 64 atoms: 1 F= -.10393936E+04 E0= -.10393936E+04  d E =-.272557E-35  mag=    96.0000
O6, 32 atoms: 1 F= -.51967044E+03 E0= -.51967044E+03  d E =-.632341E-14  mag=    48.0000
O7, 64 atoms: 1 F= -.10392280E+04 E0= -.10392280E+04  d E =-.380055E-38  mag=    96.0000
O8, 32 atoms: 1 F= -.51955481E+03 E0= -.51955481E+03  d E =-.152536E-65  mag=    47.9993
O9, 64 atoms: 1 F= -.10389759E+04 E0= -.10389759E+04  d E =-.791101E-48  mag=    96.0000
O10, 32 atoms: 1 F= -.51948592E+03 E0= -.51948592E+03  d E =-.302417E-20  mag=    48.0000
O11, 64 atoms: 1 F= -.10387405E+04 E0= -.10387405E+04  d E =-.419077E-66  mag=    96.0000
O12, 32 atoms: 1 F= -.51918185E+03 E0= -.51918185E+03  d E =-.758771E-21  mag=    48.0000

Orderings in DFT, in meV per atom from the lowest. Those without an earlier name are named O with their rank
| Ordering | Atoms | Space group | Volume (Å³/atom) | Gap in r²SCAN+rVV10 (eV) | DFT | Predicted with it left out |
| --- | --- | --- | --- | --- | --- | --- |
| O1 | 32 | P2_1/c | 12.07 | 1.162 | 0.00 | 0.71 |
| O2 | 64 | P1 | 12.12 | 0.951 | 15.64 | 15.44 |
| O3 | 32 | P1 | 12.24 | 1.226 | 23.64 | 23.49 |
| O4 | 32 | P1 | 12.23 | 1.024 | 24.73 | 24.01 |
| O5 | 64 | P-1 | 12.20 | 1.189 | 27.34 | 27.78 |
| O6 | 32 | P1 | 12.27 | 0.933 | 28.17 | 30.03 |
| O7 | 64 | P1 | 12.24 | 0.817 | 29.93 | 28.54 |
| O8 | 32 | P1 | 12.19 | 1.050 | 31.78 | 30.98 |
| O9 | 64 | P1 | 12.28 | 1.004 | 33.87 | 33.64 |
| O10 | 32 | P2_1 | 12.30 | 1.304 | 33.93 | 35.35 |
| O11 | 64 | P1 | 12.25 | 1.141 | 37.55 | 36.90 |
| O12 | 32 | P1 | 12.34 | 1.220 | 43.44 | 43.48 |

## The lowest new orderings as DFT relaxed them

O1: a 5.401, b 5.678, c 12.595, α 90.0, β 88.6, γ 90.0
Sb 0.999 0.684 0.408
Sb 0.501 0.184 0.092
Mn 0.004 0.303 0.921
Mn 0.496 0.803 0.579
Gd 0.478 0.262 0.748
Gd 0.978 0.238 0.248
Gd 0.522 0.738 0.252
Gd 0.022 0.762 0.752
Mn 0.504 0.197 0.421
Sb 0.001 0.316 0.592
Sb 0.499 0.816 0.908
Mn 0.996 0.697 0.079
O 0.384 0.132 0.244
O 0.116 0.632 0.256
O 0.616 0.868 0.756
O 0.884 0.368 0.744
O 0.319 0.835 0.431
O 0.857 0.650 0.557
O 0.643 0.150 0.943
O 0.181 0.335 0.069
O 0.716 0.477 0.361
O 0.197 0.045 0.636
O 0.303 0.545 0.864
O 0.784 0.977 0.139
O 0.216 0.023 0.861
O 0.697 0.455 0.136
O 0.803 0.955 0.364
O 0.284 0.523 0.639
O 0.143 0.350 0.443
O 0.681 0.165 0.569
O 0.357 0.850 0.057
O 0.819 0.665 0.931
Energy 0.00 meV per atom.

O2: a 5.678, b 10.802, c 13.642, α 112.0, β 89.7, γ 90.0
Sb 0.826 0.305 0.597
Sb 0.319 0.202 0.907
Mn 0.197 0.533 0.082
Gd 0.694 0.959 0.427
Gd 0.234 0.885 0.248
Gd 0.269 0.885 0.751
Gd 0.766 0.113 0.749
Gd 0.737 0.120 0.245
Mn 0.291 0.044 0.586
Sb 0.190 0.692 0.404
Sb 0.686 0.798 0.094
Mn 0.806 0.462 0.924
O 0.369 0.184 0.755
O 0.877 0.314 0.746
O 0.634 0.814 0.246
O 0.132 0.688 0.258
O 0.662 0.137 0.576
O 0.855 0.776 0.443
O 0.352 0.709 0.061
O 0.169 0.373 0.930
O 0.021 0.959 0.636
O 0.451 0.085 0.362
O 0.955 0.918 0.137
O 0.529 0.035 0.857
O 0.477 0.962 0.141
O 0.049 0.081 0.862
O 0.554 0.914 0.629
O 0.979 0.044 0.357
O 0.148 0.205 0.554
O 0.316 0.875 0.433
O 0.651 0.291 0.942
O 0.838 0.627 0.072
Sb 0.823 0.789 0.594
Sb 0.318 0.707 0.912
Mn 0.197 0.044 0.083
Mn 0.692 0.458 0.413
Mn 0.234 0.384 0.247
Gd 0.269 0.390 0.757
Gd 0.768 0.616 0.755
Gd 0.745 0.604 0.245
Mn 0.316 0.538 0.583
Sb 0.186 0.212 0.406
Sb 0.677 0.297 0.094
Mn 0.807 0.964 0.923
O 0.374 0.689 0.761
O 0.874 0.814 0.745
O 0.609 0.314 0.243
O 0.129 0.200 0.259
O 0.672 0.620 0.572
O 0.855 0.299 0.447
O 0.353 0.202 0.052
O 0.168 0.878 0.934
O 0.035 0.466 0.645
O 0.474 0.589 0.367
O 0.955 0.412 0.135
O 0.527 0.542 0.866
O 0.475 0.461 0.138
O 0.050 0.586 0.869
O 0.555 0.422 0.645
O 0.996 0.526 0.354
O 0.157 0.704 0.557
O 0.356 0.376 0.441
O 0.653 0.795 0.946
O 0.831 0.125 0.070
Energy 15.64 meV per atom.

O3: a 5.404, b 5.649, c 12.831, α 90.8, β 90.9, γ 89.9
Sb 0.996 0.827 0.593
Sb 0.492 0.313 0.901
Mn 0.005 0.195 0.089
Mn 0.498 0.694 0.424
Gd 0.481 0.227 0.256
Mn 0.968 0.280 0.736
Gd 0.514 0.757 0.738
Gd 0.029 0.731 0.252
Mn 0.503 0.303 0.579
Sb 0.002 0.182 0.409
Sb 0.508 0.669 0.097
Gd 0.997 0.809 0.913
O 0.337 0.382 0.763
O 0.113 0.891 0.741
O 0.626 0.618 0.244
O 0.889 0.126 0.259
O 0.316 0.669 0.569
O 0.858 0.851 0.444
O 0.654 0.347 0.049
O 0.185 0.167 0.946
O 0.714 0.035 0.639
O 0.201 0.451 0.365
O 0.309 0.941 0.141
O 0.775 0.502 0.845
O 0.225 0.466 0.144
O 0.665 0.029 0.860
O 0.803 0.550 0.632
O 0.286 0.970 0.362
O 0.146 0.152 0.553
O 0.680 0.333 0.431
O 0.375 0.646 0.949
O 0.821 0.832 0.074
Energy 23.64 meV per atom.

O4: a 5.387, b 5.709, c 12.729, α 89.8, β 90.8, γ 90.2
Sb 0.005 0.825 0.599
Sb 0.498 0.318 0.910
Mn 0.998 0.196 0.083
Gd 0.500 0.683 0.414
Gd 0.473 0.231 0.242
Gd 0.977 0.269 0.756
Gd 0.525 0.764 0.753
Mn 0.008 0.743 0.225
Mn 0.505 0.298 0.587
Sb 0.001 0.168 0.402
Sb 0.495 0.684 0.093
Mn 0.997 0.807 0.923
O 0.385 0.371 0.759
O 0.120 0.877 0.747
O 0.633 0.620 0.239
O 0.869 0.100 0.258
O 0.319 0.663 0.575
O 0.875 0.847 0.452
O 0.638 0.350 0.057
O 0.176 0.168 0.932
O 0.719 0.027 0.645
O 0.186 0.443 0.357
O 0.299 0.955 0.132
O 0.784 0.526 0.863
O 0.208 0.484 0.140
O 0.695 0.050 0.865
O 0.804 0.552 0.639
O 0.284 0.977 0.353
O 0.151 0.147 0.553
O 0.680 0.312 0.434
O 0.356 0.649 0.944
O 0.810 0.841 0.065
Energy 24.73 meV per atom.

O6: a 5.427, b 5.734, c 12.624, α 90.2, β 92.0, γ 90.4
Sb 0.985 0.817 0.597
Sb 0.493 0.319 0.911
Mn 0.004 0.203 0.084
Mn 0.514 0.693 0.393
Gd 0.488 0.235 0.249
Gd 0.967 0.261 0.759
Gd 0.509 0.765 0.755
Mn 0.016 0.755 0.221
Gd 0.485 0.316 0.563
Sb 0.013 0.153 0.399
Sb 0.501 0.687 0.096
Mn 0.993 0.805 0.923
O 0.373 0.369 0.758
O 0.103 0.871 0.749
O 0.650 0.626 0.240
O 0.892 0.112 0.250
O 0.307 0.678 0.578
O 0.848 0.844 0.448
O 0.638 0.353 0.059
O 0.172 0.172 0.933
O 0.703 0.021 0.645
O 0.248 0.412 0.385
O 0.312 0.959 0.133
O 0.774 0.525 0.863
O 0.219 0.487 0.149
O 0.684 0.051 0.867
O 0.795 0.546 0.641
O 0.291 0.956 0.356
O 0.116 0.137 0.559
O 0.715 0.327 0.420
O 0.350 0.648 0.946
O 0.815 0.838 0.065
Energy 28.17 meV per atom.

O8: a 5.417, b 5.670, c 12.705, α 89.4, β 91.6, γ 89.9
Sb 0.000 0.815 0.604
Sb 0.499 0.325 0.903
Mn 0.003 0.199 0.071
Gd 0.507 0.683 0.430
Gd 0.477 0.230 0.244
Gd 0.975 0.268 0.754
Mn 0.521 0.771 0.754
Gd 0.020 0.736 0.240
Mn 0.493 0.298 0.602
Sb 0.003 0.174 0.408
Sb 0.498 0.683 0.088
Mn 0.994 0.809 0.913
O 0.375 0.390 0.757
O 0.141 0.878 0.746
O 0.614 0.628 0.242
O 0.879 0.123 0.258
O 0.299 0.646 0.572
O 0.883 0.845 0.448
O 0.643 0.351 0.055
O 0.180 0.173 0.929
O 0.711 0.011 0.645
O 0.191 0.446 0.359
O 0.301 0.952 0.132
O 0.779 0.534 0.858
O 0.217 0.473 0.137
O 0.692 0.051 0.862
O 0.799 0.540 0.631
O 0.284 0.974 0.354
O 0.148 0.143 0.555
O 0.679 0.310 0.432
O 0.351 0.651 0.944
O 0.818 0.835 0.068
Energy 31.78 meV per atom.

O10: a 5.399, b 5.660, c 12.877, α 90.0, β 90.1, γ 90.0
Sb 0.747 0.822 0.151
Sb 0.253 0.322 0.849
Mn 0.746 0.193 0.666
Mn 0.254 0.693 0.334
Gd 0.276 0.224 0.499
Mn 0.772 0.277 0.998
Mn 0.228 0.777 0.002
Gd 0.724 0.724 0.501
Gd 0.255 0.313 0.155
Sb 0.759 0.169 0.345
Sb 0.241 0.669 0.655
Gd 0.745 0.813 0.845
O 0.402 0.410 0.987
O 0.598 0.910 0.013
O 0.129 0.617 0.507
O 0.871 0.117 0.493
O 0.433 0.676 0.190
O 0.901 0.845 0.301
O 0.099 0.345 0.699
O 0.567 0.176 0.810
O 0.032 0.009 0.100
O 0.559 0.440 0.388
O 0.441 0.940 0.612
O 0.968 0.509 0.900
O 0.528 0.463 0.607
O 0.080 0.038 0.892
O 0.920 0.538 0.108
O 0.472 0.963 0.393
O 0.624 0.148 0.202
O 0.075 0.328 0.320
O 0.376 0.648 0.798
O 0.925 0.828 0.680
Energy 33.93 meV per atom.

O12: a 5.417, b 5.647, c 12.918, α 90.0, β 91.9, γ 90.5
Sb 0.015 0.822 0.601
Sb 0.510 0.337 0.897
Gd 0.979 0.168 0.059
Mn 0.485 0.693 0.416
Gd 0.458 0.225 0.256
Mn 0.992 0.277 0.761
Mn 0.554 0.788 0.758
Gd 0.001 0.718 0.250
Gd 0.506 0.314 0.596
Sb 0.983 0.166 0.406
Sb 0.478 0.669 0.095
Mn 0.044 0.811 0.878
O 0.370 0.415 0.758
O 0.186 0.909 0.735
O 0.594 0.616 0.245
O 0.860 0.114 0.258
O 0.318 0.671 0.557
O 0.840 0.844 0.452
O 0.610 0.346 0.054
O 0.208 0.157 0.920
O 0.740 0.015 0.658
O 0.180 0.437 0.362
O 0.285 0.940 0.139
O 0.800 0.536 0.859
O 0.196 0.462 0.142
O 0.722 0.062 0.874
O 0.842 0.541 0.647
O 0.262 0.959 0.357
O 0.133 0.147 0.548
O 0.671 0.325 0.430
O 0.351 0.649 0.948
O 0.798 0.813 0.080
Energy 43.44 meV per atom.

## Every temperature

Canonical Monte Carlo (mchammer), cooling 16 boxes of 6×6×6 cells with 1728 shared sites, for about 108 kept sweeps at each temperature. Energies are from the lowest ordering in DFT, and ± is the standard error over the boxes. Vibrations are left out. The random limit has 51.28 meV per atom (± 1.31 over refits, in its height over the lowest ordering's fitted energy), and an entropy of 0.1733 k per atom, from which the rest is integrated. Its error grows on cooling, and can take it below zero
| T (K) | Energy (meV/atom) | Heat capacity (k per shared site) | Entropy (k/atom) | Free energy (meV/atom) |
| --- | --- | --- | --- | --- |
| 40000 | 49.67 ± 0.04 | 0.002 ± 0.000 | 0.1731 | −546.83 |
| 16000 | 46.56 ± 0.03 | 0.014 ± 0.001 | 0.1715 | −189.86 |
| 9000 | 42.11 ± 0.05 | 0.054 ± 0.003 | 0.1670 | −87.40 |
| 6000 | 36.34 ± 0.06 | 0.129 ± 0.007 | 0.1577 | −45.19 |
| 4000 | 26.90 ± 0.06 | 0.319 ± 0.015 | 0.1349 | −19.59 |
| 3131 | 19.49 ± 0.03 | 0.493 ± 0.017 | 0.1104 | −10.29 |
| 3000 | 18.15 ± 0.03 | 0.506 ± 0.019 | 0.1053 | −9.07 |
| 2890 | 16.96 ± 0.05 | 0.492 ± 0.019 | 0.1006 | −8.10 |
| 2770 | 15.62 ± 0.03 | 0.525 ± 0.016 | 0.0951 | −7.09 |
| 2650 | 14.31 ± 0.03 | 0.525 ± 0.016 | 0.0895 | −6.13 |
| 2529 | 12.81 ± 0.03 | 0.551 ± 0.019 | 0.0828 | −5.23 |
| 2400 | 11.27 ± 0.03 | 0.532 ± 0.012 | 0.0755 | −4.35 |
| 2288 | 10.01 ± 0.03 | 0.535 ± 0.019 | 0.0693 | −3.65 |
| 2168 | 8.58 ± 0.03 | 0.544 ± 0.020 | 0.0619 | −2.97 |
| 2047 | 7.23 ± 0.04 | 0.460 ± 0.018 | 0.0544 | −2.36 |
| 2000 | 6.77 ± 0.03 | 0.530 ± 0.026 | 0.0518 | −2.15 |
| 1927 | 5.94 ± 0.05 | 0.448 ± 0.018 | 0.0468 | −1.84 |
| 1700 | 3.77 ± 0.03 | 0.385 ± 0.029 | 0.0329 | −1.05 |
| 1450 | 2.06 ± 0.06 | 0.175 ± 0.018 | 0.0202 | −0.47 |
| 1200 | 0.87 ± 0.05 | 0.116 ± 0.019 | 0.0097 | −0.14 |
| 1050 | 0.42 ± 0.04 | 0.041 ± 0.007 | 0.0050 | −0.04 |
| 900 | 0.26 ± 0.03 | 0.016 ± 0.006 | 0.0032 | 0.02 |
| 780 | 0.19 ± 0.03 | 0.007 ± 0.003 | 0.0022 | 0.04 |
| 680 | 0.13 ± 0.02 | 0.000 ± 0.000 | 0.0013 | 0.06 |
| 600 | 0.11 ± 0.02 | 0.005 ± 0.004 | 0.0009 | 0.07 |
| 520 | 0.09 ± 0.02 | 0.012 ± 0.007 | 0.0004 | 0.07 |
| 450 | 0.04 ± 0.02 | 0.007 ± 0.006 | −0.0007 | 0.07 |
| 390 | 0.03 ± 0.02 | 0.000 ± 0.000 | −0.0011 | 0.07 |
| 340 | 0.02 ± 0.01 | 0.011 ± 0.011 | −0.0013 | 0.06 |
| 300 | 0.02 ± 0.01 | 0.000 ± 0.000 | −0.0014 | 0.06 |
| 260 | 0.01 ± 0.00 | 0.033 ± 0.023 | −0.0020 | 0.05 |
| 225 | 0.00 ± 0.00 | 0.000 ± 0.000 | −0.0023 | 0.04 |
| 195 | 0.00 ± 0.00 | 0.000 ± 0.000 | −0.0023 | 0.04 |
| 170 | 0.00 ± 0.00 | 0.000 ± 0.000 | −0.0023 | 0.03 |
| 145 | 0.00 ± 0.00 | 0.000 ± 0.000 | −0.0023 | 0.03 |
| 125 | 0.00 ± 0.00 | 0.000 ± 0.000 | −0.0023 | 0.02 |
| 105 | 0.00 ± 0.00 | 0.000 ± 0.000 | −0.0023 | 0.02 |
| 90 | 0.00 ± 0.00 | 0.000 ± 0.000 | −0.0023 | 0.02 |
| 75 | 0.00 ± 0.00 | 0.000 ± 0.000 | −0.0023 | 0.01 |
| 62 | 0.00 ± 0.00 | 0.000 ± 0.000 | −0.0023 | 0.01 |
| 50 | 0.00 ± 0.00 | 0.000 ± 0.000 | −0.0023 | 0.01 |
| 40 | 0.00 ± 0.00 | 0.000 ± 0.000 | −0.0023 | 0.01 |

Order of Mn/Gd in those boxes. α is the Warren–Cowley parameter of a shell, with its number of neighbours: negative where unlike neighbours are commoner than by chance. The strongest wave's share of the occupations' variance, and the correlation beyond a quarter of the box along each axis (a root mean square), are near 0 without long-range order. Both leave out the order that comes from each element's preference for kinds of site, which the next table has, so they are also 0 in a crystal that is fully ordered in that way
| T (K) | α at 3.12 Å (0.5) | α at 3.31 Å (1) | α at 3.34 Å (1) | α at 3.56 Å (1) | α at 3.67 Å (1) | Strongest wave | Far along a | Far along b | Far along c |
| --- | --- | --- | --- | --- | --- | --- | --- | --- | --- |
| 40000 | −0.018 | −0.012 | −0.010 | −0.011 | −0.010 | 0.020 | 0.03 | 0.02 | 0.02 |
| 16000 | −0.041 | −0.034 | −0.030 | −0.022 | −0.026 | 0.019 | 0.03 | 0.03 | 0.03 |
| 9000 | −0.042 | −0.084 | −0.072 | −0.063 | −0.065 | 0.019 | 0.03 | 0.02 | 0.02 |
| 6000 | 0.014 | −0.170 | −0.162 | −0.141 | −0.142 | 0.017 | 0.02 | 0.02 | 0.02 |
| 4000 | 0.189 | −0.331 | −0.324 | −0.304 | −0.307 | 0.014 | 0.02 | 0.02 | 0.02 |
| 3131 | 0.390 | −0.492 | −0.484 | −0.465 | −0.472 | 0.011 | 0.01 | 0.01 | 0.01 |
| 3000 | 0.430 | −0.522 | −0.515 | −0.497 | −0.505 | 0.010 | 0.01 | 0.01 | 0.01 |
| 2890 | 0.467 | −0.549 | −0.543 | −0.527 | −0.533 | 0.010 | 0.01 | 0.01 | 0.01 |
| 2770 | 0.509 | −0.583 | −0.575 | −0.562 | −0.567 | 0.009 | 0.01 | 0.01 | 0.01 |
| 2650 | 0.550 | −0.614 | −0.609 | −0.597 | −0.599 | 0.008 | 0.01 | 0.01 | 0.01 |
| 2529 | 0.597 | −0.651 | −0.646 | −0.635 | −0.639 | 0.007 | 0.01 | 0.01 | 0.01 |
| 2400 | 0.645 | −0.689 | −0.686 | −0.676 | −0.678 | 0.007 | 0.01 | 0.01 | 0.01 |
| 2288 | 0.685 | −0.722 | −0.719 | −0.710 | −0.713 | 0.006 | 0.01 | 0.01 | 0.01 |
| 2168 | 0.732 | −0.759 | −0.757 | −0.751 | −0.753 | 0.005 | 0.01 | 0.01 | 0.01 |
| 2047 | 0.774 | −0.796 | −0.793 | −0.789 | −0.790 | 0.004 | 0.01 | 0.01 | 0.01 |
| 2000 | 0.789 | −0.808 | −0.807 | −0.802 | −0.803 | 0.004 | 0.01 | 0.01 | 0.01 |
| 1927 | 0.815 | −0.830 | −0.829 | −0.825 | −0.826 | 0.003 | 0.00 | 0.00 | 0.00 |
| 1700 | 0.884 | −0.891 | −0.890 | −0.888 | −0.889 | 0.002 | 0.00 | 0.00 | 0.00 |
| 1450 | 0.937 | −0.940 | −0.939 | −0.939 | −0.939 | 0.001 | 0.00 | 0.00 | 0.00 |
| 1200 | 0.974 | −0.974 | −0.974 | −0.974 | −0.974 | 0.000 | 0.00 | 0.00 | 0.00 |
| 1050 | 0.987 | −0.988 | −0.988 | −0.988 | −0.988 | 0.000 | 0.00 | 0.00 | 0.00 |
| 900 | 0.992 | −0.992 | −0.992 | −0.992 | −0.992 | 0.000 | 0.00 | 0.00 | 0.00 |
| 780 | 0.994 | −0.994 | −0.994 | −0.994 | −0.994 | 0.000 | 0.00 | 0.00 | 0.00 |
| 680 | 0.996 | −0.996 | −0.996 | −0.996 | −0.996 | 0.000 | 0.00 | 0.00 | 0.00 |
| 600 | 0.997 | −0.997 | −0.997 | −0.997 | −0.997 | 0.000 | 0.00 | 0.00 | 0.00 |
| 520 | 0.997 | −0.997 | −0.997 | −0.997 | −0.997 | 0.000 | 0.00 | 0.00 | 0.00 |
| 450 | 0.999 | −0.999 | −0.999 | −0.999 | −0.999 | 0.000 | 0.00 | 0.00 | 0.00 |
| 390 | 0.999 | −0.999 | −0.999 | −0.999 | −0.999 | 0.000 | 0.00 | 0.00 | 0.00 |
| 340 | 0.999 | −0.999 | −0.999 | −0.999 | −0.999 | 0.000 | 0.00 | 0.00 | 0.00 |
| 300 | 0.999 | −1.000 | −0.999 | −0.999 | −0.999 | 0.000 | 0.00 | 0.00 | 0.00 |
| 260 | 1.000 | −1.000 | −1.000 | −1.000 | −1.000 | 0.000 | 0.00 | 0.00 | 0.00 |
| 225 | 1.000 | −1.000 | −1.000 | −1.000 | −1.000 | 0.000 | 0.00 | 0.00 | 0.00 |
| 195 | 1.000 | −1.000 | −1.000 | −1.000 | −1.000 | 0.000 | 0.00 | 0.00 | 0.00 |
| 170 | 1.000 | −1.000 | −1.000 | −1.000 | −1.000 | 0.000 | 0.00 | 0.00 | 0.00 |
| 145 | 1.000 | −1.000 | −1.000 | −1.000 | −1.000 | 0.000 | 0.00 | 0.00 | 0.00 |
| 125 | 1.000 | −1.000 | −1.000 | −1.000 | −1.000 | 0.000 | 0.00 | 0.00 | 0.00 |
| 105 | 1.000 | −1.000 | −1.000 | −1.000 | −1.000 | 0.000 | 0.00 | 0.00 | 0.00 |
| 90 | 1.000 | −1.000 | −1.000 | −1.000 | −1.000 | 0.000 | 0.00 | 0.00 | 0.00 |
| 75 | 1.000 | −1.000 | −1.000 | −1.000 | −1.000 | 0.000 | 0.00 | 0.00 | 0.00 |
| 62 | 1.000 | −1.000 | −1.000 | −1.000 | −1.000 | 0.000 | 0.00 | 0.00 | 0.00 |
| 50 | 1.000 | −1.000 | −1.000 | −1.000 | −1.000 | 0.000 | 0.00 | 0.00 | 0.00 |
| 40 | 1.000 | −1.000 | −1.000 | −1.000 | −1.000 | 0.000 | 0.00 | 0.00 | 0.00 |

The three sizes side by side, as 4×4×2 / 6×6×2 / 6×6×6 cells, with about 2667 / 633 / 108 kept sweeps at each temperature. A larger box whose energy stays above a smaller one's may have fallen out of equilibrium, and its entropy is then too high
| T (K) | Energy (meV/atom) | Heat capacity (k per shared site) | Strongest wave of Mn/Gd |
| --- | --- | --- | --- |
| 40000 | 49.52 / 49.66 / 49.67 | 0.00 / 0.00 / 0.00 | 0.10 / 0.05 / 0.02 |
| 16000 | 46.48 / 46.54 / 46.56 | 0.02 / 0.02 / 0.01 | 0.10 / 0.05 / 0.02 |
| 9000 | 42.09 / 42.08 / 42.11 | 0.06 / 0.06 / 0.05 | 0.10 / 0.05 / 0.02 |
| 6000 | 36.18 / 36.34 / 36.34 | 0.14 / 0.14 / 0.13 | 0.09 / 0.05 / 0.02 |
| 4000 | 26.79 / 26.85 / 26.90 | 0.32 / 0.32 / 0.32 | 0.07 / 0.04 / 0.01 |
| 3131 | 19.40 / 19.48 / 19.49 | 0.48 / 0.48 / 0.49 | 0.06 / 0.03 / 0.01 |
| 3000 | 17.95 / 18.11 / 18.15 | 0.49 / 0.50 / 0.51 | 0.05 / 0.03 / 0.01 |
| 2890 | 16.80 / 16.89 / 16.96 | 0.51 / 0.51 / 0.49 | 0.05 / 0.03 / 0.01 |
| 2770 | 15.52 / 15.55 / 15.62 | 0.51 / 0.52 / 0.53 | 0.05 / 0.02 / 0.01 |
| 2650 | 14.13 / 14.18 / 14.31 | 0.55 / 0.54 / 0.52 | 0.04 / 0.02 / 0.01 |
| 2529 | 12.67 / 12.76 / 12.81 | 0.54 / 0.55 / 0.55 | 0.04 / 0.02 / 0.01 |
| 2400 | 11.20 / 11.25 / 11.27 | 0.57 / 0.55 / 0.53 | 0.03 / 0.02 / 0.01 |
| 2288 | 9.78 / 9.92 / 10.01 | 0.54 / 0.55 / 0.54 | 0.03 / 0.02 / 0.01 |
| 2168 | 8.34 / 8.55 / 8.58 | 0.51 / 0.52 / 0.54 | 0.03 / 0.01 / 0.00 |
| 2047 | 7.00 / 7.20 / 7.23 | 0.53 / 0.51 / 0.46 | 0.02 / 0.01 / 0.00 |
| 2000 | 6.48 / 6.64 / 6.77 | 0.51 / 0.49 / 0.53 | 0.02 / 0.01 / 0.00 |
| 1927 | 5.77 / 5.90 / 5.94 | 0.46 / 0.47 / 0.45 | 0.02 / 0.01 / 0.00 |
| 1700 | 3.62 / 3.76 / 3.77 | 0.40 / 0.40 / 0.38 | 0.01 / 0.01 / 0.00 |
| 1450 | 1.79 / 1.79 / 2.06 | 0.30 / 0.30 / 0.17 | 0.00 / 0.00 / 0.00 |
| 1200 | 0.43 / 0.55 / 0.87 | 0.14 / 0.14 / 0.12 | 0.00 / 0.00 / 0.00 |
| 1050 | 0.11 / 0.19 / 0.42 | 0.05 / 0.08 / 0.04 | 0.00 / 0.00 / 0.00 |
| 900 | 0.03 / 0.06 / 0.26 | 0.02 / 0.03 / 0.02 | 0.00 / 0.00 / 0.00 |
| 780 | 0.00 / 0.00 / 0.19 | 0.00 / 0.00 / 0.01 | 0.00 / 0.00 / 0.00 |
| 680 | 0.00 / 0.00 / 0.13 | 0.00 / 0.00 / 0.00 | 0.00 / 0.00 / 0.00 |
| 600 | 0.00 / 0.00 / 0.11 | 0.00 / 0.00 / 0.00 | 0.00 / 0.00 / 0.00 |
| 520 | 0.00 / 0.00 / 0.09 | 0.00 / 0.00 / 0.01 | 0.00 / 0.00 / 0.00 |
| 450 | 0.00 / 0.00 / 0.04 | 0.00 / 0.00 / 0.01 | 0.00 / 0.00 / 0.00 |
| 390 | 0.00 / 0.00 / 0.03 | 0.00 / 0.00 / 0.00 | 0.00 / 0.00 / 0.00 |
| 340 | 0.00 / 0.00 / 0.02 | 0.00 / 0.00 / 0.01 | 0.00 / 0.00 / 0.00 |
| 300 | 0.00 / 0.00 / 0.02 | 0.00 / 0.00 / 0.00 | 0.00 / 0.00 / 0.00 |
| 260 | 0.00 / 0.00 / 0.01 | 0.00 / 0.00 / 0.03 | 0.00 / 0.00 / 0.00 |
| 225 | 0.00 / 0.00 / 0.00 | 0.00 / 0.00 / 0.00 | 0.00 / 0.00 / 0.00 |
| 195 | 0.00 / 0.00 / 0.00 | 0.00 / 0.00 / 0.00 | 0.00 / 0.00 / 0.00 |
| 170 | 0.00 / 0.00 / 0.00 | 0.00 / 0.00 / 0.00 | 0.00 / 0.00 / 0.00 |
| 145 | 0.00 / 0.00 / 0.00 | 0.00 / 0.00 / 0.00 | 0.00 / 0.00 / 0.00 |
| 125 | 0.00 / 0.00 / 0.00 | 0.00 / 0.00 / 0.00 | 0.00 / 0.00 / 0.00 |
| 105 | 0.00 / 0.00 / 0.00 | 0.00 / 0.00 / 0.00 | 0.00 / 0.00 / 0.00 |
| 90 | 0.00 / 0.00 / 0.00 | 0.00 / 0.00 / 0.00 | 0.00 / 0.00 / 0.00 |
| 75 | 0.00 / 0.00 / 0.00 | 0.00 / 0.00 / 0.00 | 0.00 / 0.00 / 0.00 |
| 62 | 0.00 / 0.00 / 0.00 | 0.00 / 0.00 / 0.00 | 0.00 / 0.00 / 0.00 |
| 50 | 0.00 / 0.00 / 0.00 | 0.00 / 0.00 / 0.00 | 0.00 / 0.00 / 0.00 |
| 40 | 0.00 / 0.00 / 0.00 | 0.00 / 0.00 / 0.00 | 0.00 / 0.00 / 0.00 |
